# A swap for S1: CsRbAgBrF2

Its self-consistent runs, the preliminary ones and those for corrections included. Energies and band edges depend on the cutoff and k-points, and different programs and functionals share no zero. A gap that is reported also takes in k-points off these meshes
| Program | Functional | Cutoff (eV) | Cell | Å³/atom | k-points | Energy (eV) | Band edges on its mesh (eV) | Pressure (GPa) | Largest force (eV/Å) |
| --- | --- | --- | --- | --- | --- | --- | --- | --- | --- |
| Our DFT code | r2scan+rvv10 | 500 | Cs2Rb2Ag2Br2F4 | 24.912 | 12 | −41958.39214 | 4.8571 7.7937 | −0.101 | 0.0288 |
| Our DFT code | r2scan+rvv10 | 500 | Cs2Rb2Ag2Br2F4 | 24.828 | 12 | −41958.39277 | 4.9031 7.8396 | 0.011 | 0.0091 |
| Our DFT code | r2scan+rvv10 | 500 | Cs2Rb2Ag2Br2F4 | 24.828 | 32 | −41958.39297 | 4.9030 7.8396 | 0.010 | 0.0091 |
| Our DFT code | r2scan+rvv10 | 500 | Rb12Cs12Ag12Br12F24 | 24.828 | 3 | −251750.15863 | 4.9080 7.8430 | 0.032 | 0.0127 |
| Our DFT code | r2scan+rvv10 (spin) | 500 | Rb12Cs12Ag12Br12F24 | 24.828 | 3 | −251750.15863 | 4.9080 7.8429 | 0.032 | 0.0127 |
| Our DFT code | r2scan+rvv10 | 500 | Rb12Cs12Ag12Br12F24 | 24.828 | 4 | −251750.15288 | 4.9073 7.8424 | 0.035 | 0.0139 |
| Our DFT code | r2scan+rvv10 (spin) | 500 | Rb12Cs12Ag12Br12F24 | 24.828 | 4 | −251750.15288 | 4.9073 7.8423 | 0.035 | 0.0139 |
| Our DFT code | r2scan+rvv10 | 500 | Cs2Rb2Ag2Br2F4 | 24.828 | 18 | −41958.39279 | 4.9031 7.8396 | 0.011 | 0.0091 |
| Our DFT code | r2scan+rvv10 | 500 | Cs2Rb2Ag2Br2F4 | 24.828 | 12 | −41958.39277 | 4.9031 7.8396 |  |  |
| Our DFT code | r2scan+rvv10 | 500 | Cs2Rb2Ag2Br2F4 | 24.828 | 10 | −41958.39245 | 4.9032 7.8397 | 0.011 | 0.0091 |
| Our DFT code | r2scan+rvv10 | 500 | Rb12Cs12Ag12Br12F24 | 24.828 | 5 | −251750.16075 | 4.9078 7.8429 | 0.032 | 0.0126 |
| Our DFT code | r2scan+rvv10 | 500 | Rb12Cs12Ag12Br12F24 | 24.828 | 6 | −251750.15500 | 4.9071 7.8423 | 0.035 | 0.0138 |
| Our DFT code | r2scan+rvv10 | 500 | Cs12Rb12Ag12Br12F24 | 24.828 | 3 | −251750.35498 | 4.8978 7.8371 | 0.006 | 0.0037 |
